# HSE06 under pressure for F1-1: Li4MgN2O8

Its self-consistent runs, the preliminary ones and those for corrections included. Energies and band edges depend on the cutoff and k-points, and different programs and functionals share no zero. A gap that is reported also takes in k-points off these meshes
| Program | Functional | Cutoff (eV) | Cell | Å³/atom | k-points | Energy (eV) | Band edges on its mesh (eV) | Pressure (GPa) | Largest force (eV/Å) |
| --- | --- | --- | --- | --- | --- | --- | --- | --- | --- |
| Our DFT code | r2scan+rvv10 | 500 | Li16Mg4N8O32 | 9.454 | 37 | −32249.35968 | 4.0740 6.0249 | −0.048 | 0.0012 |
| Our DFT code | r2scan+rvv10 | 500 | Li16Mg4N8O32 | 9.549 | 37 | −32249.33330 | 3.9425 5.9566 | −0.588 | 0.0007 |
| Our DFT code | r2scan+rvv10 | 500 | Li16Mg4N8O32 | 9.549 | 37 | −32249.34602 | 3.9775 5.9177 | −0.609 | 0.0026 |
| Our DFT code | r2scan+rvv10 | 500 | Li16Mg4N8O32 | 9.549 | 37 | −32249.34313 | 3.9511 5.9622 | −0.525 | 0.0011 |
| Our DFT code | r2scan+rvv10 | 500 | Li16Mg4N8O32 | 9.454 | 37 | −32249.34032 | 4.0755 6.0410 | −0.053 | 0.0009 |
| Our DFT code | r2scan+rvv10 | 500 | Li16Mg4N8O32 | 9.454 | 37 | −32249.35417 | 4.0744 6.0217 | −0.047 | 0.0013 |
| Our DFT code | r2scan+rvv10 | 500 | Li16Mg4N8O32 | 9.454 | 37 | −32249.34626 | 4.0788 6.0232 | −0.069 | 0.0018 |
| Our DFT code | r2scan+rvv10 | 500 | Li16Mg4N8O32 | 9.267 | 37 | −32249.32546 | 4.3181 6.1787 | 1.072 | 0.0008 |
| Our DFT code | r2scan+rvv10 | 500 | Li16Mg4N8O32 | 9.645 | 37 | −32249.31825 | 3.8347 5.8758 | −1.061 | 0.0011 |
| Our DFT code | hse06 | 500 | Li16Mg4N8O32 | 9.454 | 7 | −32192.61141 | 3.3535 6.5034 |  |  |
| Our DFT code | r2scan+rvv10 | 500 | Li16Mg4N8O32 | 9.267 | 10 | −32249.32537 | 4.3181 6.1795 |  |  |
| Our DFT code | r2scan+rvv10 | 500 | Li16Mg4N8O32 | 9.454 | 10 | −32249.35976 | 4.0741 6.0255 |  |  |
| Our DFT code | r2scan+rvv10 | 500 | Li16Mg4N8O32 | 9.645 | 10 | −32249.31822 | 3.8347 5.8763 |  |  |
| Our DFT code | hse06 | 500 | Li16Mg4N8O32 | 9.267 | 7 | −32192.44145 | 3.5933 6.6527 |  |  |
| Our DFT code | hse06 | 500 | Li16Mg4N8O32 | 9.454 | 7 | −32192.61775 | 3.3467 6.5040 |  |  |
| Our DFT code | hse06 | 500 | Li16Mg4N8O32 | 9.645 | 7 | −32192.71664 | 3.1056 6.3597 |  |  |
